# Charges and bonding: Ba4SnW3O14, polymorph S3

Calculated with VASP (r²SCAN+rVV10, r²SCAN and HSE06).

The nominal charges in Ba4SnW3O14 are Ba +2, Sn +2, W +6 and O -2.

Charges and bonding of Ba4SnW3O14 in polymorph S3
Structure: S3 (Cm), 44 atoms
Method: Bader basins of the density in r²SCAN with rVV10, by critic2

Bader charges (e) and basin volumes (Å³), as each element's mean (± is the change with lighter settings and to HSE06, and at least 0.01)
Ba: +1.63 ± 0.01, nominal charge +2, volume 22.9, sites from +1.61 to +1.65
Sn: +1.36 ± 0.02, nominal charge +2, volume 23.0
W: +2.98 ± 0.06, nominal charge +6, volume 9.2, sites from +2.96 to +3.01
O: -1.20 ± 0.02, nominal charge -2, volume 13.8, sites from -1.32 to -1.14
Nominal charges are assumed with the formula, for every polymorph alike, and need not be this structure's oxidation states

Hirshfeld charges (e), as each element's mean
Ba +0.39, Sn +0.51, W +0.69, O -0.30

Least density on the line between neighbours (e/Å³), as a mean, with their mean distance and the ELF there
W–O: 1.16 at 1.90 Å, ELF 0.31
Sn–O: 0.60 at 2.10 Å, ELF 0.25
Ba–O: 0.16 at 2.87 Å, ELF 0.07
Ba–Sn: 0.07 at 3.71 Å, ELF 0.06

Range of the smooth density's electrostatic energy at the nuclei, among each element's sites (eV; not core levels: no exchange, correlation or one-centre terms)
Ba 0.46, Sn 0.07, W 0.19, O 1.06

Wall time and hardware
Rough PBE steps, only to start the orbitals (for the charges), in VASP at 600 eV, 44 atoms of S3 (Cm), 10 k-points, 220 bands: 476 s on 16 CPU cores (AMD EPYC)
r²SCAN+rVV10, self-consistent (for the charges), in VASP at 600 eV, 44 atoms of S3 (Cm), 10 k-points, 220 bands: 622 s on 16 CPU cores (AMD EPYC)
r²SCAN+rVV10, ELF of converged orbitals (for the charges), in VASP at 600 eV, 44 atoms of S3 (Cm), 10 k-points, 220 bands: 15 s on 16 CPU cores (AMD EPYC)
Rough PBE steps, only to start the orbitals (for the charges' error bars), in VASP at 500 eV, 44 atoms of S3 (Cm), 4 k-points, 220 bands: 109 s on 16 CPU cores (AMD EPYC)
r²SCAN, self-consistent (for the charges' error bars), in VASP at 500 eV, 44 atoms of S3 (Cm), 4 k-points, 220 bands: 127 s on 16 CPU cores (AMD EPYC)
HSE06, self-consistent from converged r²SCAN orbitals (for the charges' error bars), in VASP at 500 eV, 44 atoms of S3 (Cm), 4 k-points, 208 bands: 1980 s on 16 CPU cores (AMD EPYC)
Bader basins in critic2, 44 atoms of S3 (Cm), grid 108×108×216: 11.1 s with 16 CPU threads (AMD EPYC)
Hirshfeld charges in critic2, 44 atoms of S3 (Cm), grid 108×108×216: 20.4 s with 16 CPU threads (AMD EPYC)
